# Self-consistent phonons for LuBr3: KLuBr4

Its self-consistent runs, the preliminary ones and those for corrections included. Energies and band edges depend on the cutoff and k-points, and different programs and functionals share no zero. A gap that is reported also takes in k-points off these meshes
| Program | Functional | Cutoff (eV) | Cell | Å³/atom | k-points | Energy (eV) | Band edges on its mesh (eV) | Pressure (GPa) | Largest force (eV/Å) |
| --- | --- | --- | --- | --- | --- | --- | --- | --- | --- |
| Our DFT code | r2scan+rvv10 | 500 | Lu2Br6 | 33.051 | 15 | −46247.19933 | 2.8395 7.1414 | −0.341 | 0.0516 |
| Our DFT code | r2scan+rvv10 | 500 | Lu2Br6 | 32.688 | 15 | −46247.20173 | 2.9650 7.2443 | −0.001 | 0.0005 |
| Our DFT code | r2scan+rvv10 | 500 | Lu2Br6 | 32.673 | 55 | −46247.20236 | 2.9700 7.2468 | −0.002 | 0.0013 |
| Our DFT code | r2scan+rvv10 | 500 | Lu2Br6 | 32.673 | 8 | −46247.20255 | 2.9350 7.4276 | −0.003 | 0.0012 |
| Our DFT code | r2scan+rvv10 | 500 | Lu8Br24 | 33.201 | 2 | −184987.31552 | 2.9792 7.1082 | −0.089 | 1.4372 |
| Our DFT code | r2scan+rvv10 | 500 | Lu8Br24 | 33.201 | 2 | −184987.50676 | 2.9101 7.1534 | 0.271 | 1.4276 |
| Our DFT code | r2scan+rvv10 | 500 | Lu8Br24 | 33.201 | 2 | −184987.67043 | 2.8780 7.1842 | −0.502 | 0.8848 |
| Our DFT code | r2scan+rvv10 | 500 | Lu8Br24 | 33.201 | 2 | −184987.36038 | 2.9518 6.9975 | −0.285 | 1.8072 |
| Our DFT code | r2scan+rvv10 | 500 | Lu8Br24 | 33.201 | 2 | −184987.73819 | 2.8460 7.2223 | 0.290 | 1.1722 |
| Our DFT code | r2scan+rvv10 | 500 | Lu8Br24 | 33.201 | 2 | −184987.70323 | 2.8907 7.1487 | −0.168 | 1.2961 |
| Our DFT code | r2scan+rvv10 | 500 | Lu8Br24 | 33.201 | 2 | −184987.50760 | 2.8379 7.1935 | −0.188 | 1.4776 |
| Our DFT code | r2scan+rvv10 | 500 | Lu8Br24 | 33.201 | 2 | −184987.39176 | 2.9028 7.1578 | 0.605 | 2.6235 |
| Our DFT code | r2scan+rvv10 | 500 | Lu8Br24 | 33.201 | 2 | −184987.41860 | 2.9226 7.0736 | −0.551 | 1.8168 |
| Our DFT code | r2scan+rvv10 | 500 | Lu8Br24 | 33.201 | 2 | −184987.42846 | 2.8888 7.2179 | −0.207 | 1.5724 |
| Our DFT code | r2scan+rvv10 | 500 | Lu8Br24 | 33.201 | 2 | −184987.49677 | 2.8144 7.2060 | 0.195 | 1.3227 |
| Our DFT code | r2scan+rvv10 | 500 | Lu8Br24 | 33.201 | 2 | −184987.57703 | 2.9209 7.1895 | 0.325 | 1.2402 |
| Our DFT code | r2scan+rvv10 | 500 | Lu8Br24 | 33.201 | 2 | −184987.70515 | 2.8279 7.2035 | −0.271 | 1.3601 |
| Our DFT code | r2scan+rvv10 | 500 | Lu8Br24 | 33.201 | 2 | −184987.68332 | 2.8849 7.1809 | −0.185 | 1.1133 |
